# Local structure and the atoms' vibrations: AlCrGaAgBr8O, polymorph S87

The nominal charges in AlCrGaAgBr8O are Al +3, Cr +3, Ga +3, Ag +1, Br -1 and O -2.

Local structure and the atoms' vibrations of polymorph S87: near contacts, from the learned potential's harmonic phonons
| Pair | Contacts in the primitive cell | Mean length (Å) | Static variance (Å²) | Thermal σ² at 20 K (Å²) | At 300 K | Range of lengths (Å) | Range of σ² at 300 K |
| --- | --- | --- | --- | --- | --- | --- | --- |
| Al–O | 2 | 1.748 | 0.0000 | 0.0022 | 0.0025 | 1.743 to 1.753 | 0.0024 to 0.0025 |
| Cr–O | 2 | 1.970 | 0.0005 | 0.0027 | 0.0035 | 1.947 to 1.992 | 0.0033 to 0.0038 |
| Ga–O | 2 | 1.843 | 0.0000 | 0.0021 | 0.0026 | 1.836 to 1.850 | 0.0025 to 0.0026 |
| Al–Br | 6 | 2.306 | 0.0023 | 0.0022 | 0.0033 | 2.244 to 2.380 | 0.0026 to 0.0042 |
| Cr–Br | 10 | 2.510 | 0.0014 | 0.0023 | 0.0051 | 2.454 to 2.566 | 0.0041 to 0.0065 |
| Ga–Br | 6 | 2.331 | 0.0030 | 0.0017 | 0.0032 | 2.264 to 2.416 | 0.0024 to 0.0043 |
| Ag–Br | 8 | 2.726 | 0.0104 | 0.0036 | 0.0186 | 2.590 to 2.851 | 0.0074 to 0.0326 |

The atoms' vibrations in S87, where β is the reduced partition function ratio for a nominal isotope one unit heavier than the element's mean mass
| Element | Kinetic energy at 300 K (meV) | Mean force constant (N/m) | 1000 ln β per mass unit at 300 K | At 600 K |
| --- | --- | --- | --- | --- |
| O | 58.07 | 288 | 43.89 | 12.32 |
| Al | 50.56 | 278 | 16.29 | 4.37 |
| Cr | 44.15 | 231 | 3.92 | 1.01 |
| Ga | 43.02 | 247 | 2.32 | 0.60 |
| Br | 40.13 | 88 | 0.65 | 0.16 |
| Ag | 39.29 | 44 | 0.18 | 0.05 |

Limits and warnings
The motion is harmonic, so the peaks are symmetric. These values have no error bar of their own.
The potential has no spins, so magnetic order, its heat capacity and its coupling to the lattice are left out.
In S87 52% of the rms force at 600 K isn't harmonic, so its values at that temperature and above are rough.
For Ag in S87 59% of the rms force isn't harmonic at 300 K, so that element's motion is rough from there.
No separate long-range electric term is added to the phonons, so the splitting of longitudinal from transverse optical modes is missing at Γ and rough near it.

Wall time and hardware
The phonons, the pair distributions and the neutron spectra together, in the learned potential, for S87 (26 atoms in the cell): 19 s on one H100 and 20 CPU cores, both shared with up to five other calculations.
